# A search for the first decomposition for F1-1: Cs2KZn6H12Au3N6O30

Its self-consistent runs, the preliminary ones and those for corrections included. Energies and band edges depend on the cutoff and k-points, and different programs and functionals share no zero
| Program | Functional | Cutoff (eV) | Cell | Å³/atom | k-points | Energy (eV) | Pressure (GPa) | Largest force (eV/Å) |
| --- | --- | --- | --- | --- | --- | --- | --- | --- |
| VASP | r2scan+rvv10 (spin) | 500 | H24O12 | 7.553 | 6 | −189.25167 |  | 0.1471 |
| VASP | r2scan+rvv10 | 600 | H24O12 | 7.623 | 6 | −189.36414 | 0.038 | 0.0126 |
| VASP | r2scan+rvv10 | 600 | H24O12 | 7.623 | 16 | −189.36338 | −0.244 | 0.0133 |
| VASP | r2scan+rvv10 (spin) | 500 | Zn2O2 | 11.788 | 21 | −35.15906 |  | 0.0176 |
| VASP | r2scan+rvv10 | 600 | Zn2O2 | 11.757 | 10 | −35.15202 | −0.087 | 0.0009 |
| VASP | r2scan+rvv10 | 600 | Zn2O2 | 11.757 | 48 | −35.15797 | −0.015 | 0.0007 |
| VASP | r2scan+rvv10 (spin) | 500 | O8Au4Zn2 | 12.346 | 12 | −269.65125 |  | 0.1045 |
| VASP | r2scan+rvv10 | 600 | O8Au4Zn2 | 12.248 | 10 | −269.66143 | 0.088 | 0.0104 |
| VASP | r2scan+rvv10 | 600 | O8Au4Zn2 | 12.248 | 37 | −269.66570 | 0.075 | 0.0127 |
| VASP | r2scan+rvv10 (spin) | 500 | Cs9N9O27 | 18.638 | 3 | −523.02321 |  | 0.3138 |
| VASP | r2scan+rvv10 | 600 | Cs9N9O27 | 16.841 | 3 | −523.76106 | 0.010 | 0.0270 |
| VASP | r2scan+rvv10 | 600 | Cs9N9O27 | 16.841 | 11 | −523.76140 | −0.081 | 0.0273 |
| VASP | r2scan+rvv10 (spin) | 500 | K4N4O12 | 14.138 | 10 | −159.83811 |  | 0.2608 |
| VASP | r2scan+rvv10 | 600 | K4N4O12 | 13.403 | 8 | −159.97883 | −0.098 | 0.0385 |
| VASP | r2scan+rvv10 | 600 | K4N4O12 | 13.403 | 20 | −159.97926 | −0.204 | 0.0397 |
| VASP | r2scan+rvv10 (spin) | 500 | Zn2H8N4O16 | 10.108 | 10 | −196.98201 |  | 0.2108 |
| VASP | r2scan+rvv10 | 600 | Zn2H8N4O16 | 9.259 | 6 | −197.30168 | 0.050 | 0.0149 |
| VASP | r2scan+rvv10 | 600 | Zn2H8N4O16 | 9.259 | 25 | −197.30145 | −0.227 | 0.0173 |
| VASP | r2scan+rvv10 (spin) | 600 | N1O2 | 650.000 | 1 | −20.46931 | −0.001 | 0.0012 |
| VASP | r2scan+rvv10 (spin) | 600 | N1O2 | 650.000 | 1 | −20.46931 | −0.001 | 0.0011 |
| VASP | r2scan+rvv10 (spin) | 600 | N1O2 | 650.000 | 1 | −20.46929 | −0.001 | 0.0011 |
| VASP | r2scan+rvv10 | 600 | O1H2 | 650.000 | 1 | −15.06425 | −0.002 | 0.0013 |
| VASP | r2scan+rvv10 | 600 | O1H2 | 650.000 | 1 | −15.06427 | −0.002 | 0.0012 |
